# A search for the easiest sulfiding for F1-1: Cd5Bi6PbO18F6

Its self-consistent runs, the preliminary ones and those for corrections included. Energies and band edges depend on the cutoff and k-points, and different programs and functionals share no zero
| Program | Functional | Cutoff (eV) | Cell | Å³/atom | k-points | Energy (eV) | Pressure (GPa) | Largest force (eV/Å) |
| --- | --- | --- | --- | --- | --- | --- | --- | --- |
| VASP | r2scan+rvv10 (spin) | 500 | O8 | 12.975 | 12 | −45.84282 |  | 0.6843 |
| VASP | r2scan+rvv10 (spin) | 600 | O8 | 16.455 | 12 | −46.56322 | 0.073 | 0.0369 |
| VASP | r2scan+rvv10 (spin) | 600 | O8 | 16.382 | 9 | −46.56355 | 0.006 | 0.0039 |
| VASP | r2scan+rvv10 | 500 | O8 | 16.382 | 9 | −40.87446 |  | 0.2180 |
| VASP | r2scan+rvv10 (spin) | 500 | O8 | 16.382 | 9 | −46.54379 |  | 0.1064 |
| VASP | r2scan+rvv10 (spin) | 500 | O8 | 16.382 | 9 | −46.54180 |  | 0.0977 |
| VASP | r2scan+rvv10 (spin) | 500 | O16 | 16.382 | 9 | −93.07049 |  | 0.0945 |
| VASP | r2scan+rvv10 (spin) | 500 | O16 | 16.382 | 10 | −93.08611 |  | 0.0902 |
| VASP | r2scan+rvv10 (spin) | 600 | O8 | 16.382 | 26 | −46.56329 | −0.103 | 0.0045 |
| VASP | r2scan+rvv10 (spin) | 500 | O8 | 12.975 | 24 | −45.84319 |  | 0.6848 |
| VASP | r2scan+rvv10 (spin) | 500 | O8 | 12.975 | 24 | −46.15198 |  | 0.6853 |
| VASP | r2scan+rvv10 (spin) | 500 | O16 | 12.975 | 22 | −92.15458 |  | 0.7489 |
| VASP | r2scan+rvv10 (spin) | 500 | Cd1F2 | 12.960 | 10 | −32.92834 |  | 0.0000 |
| VASP | r2scan+rvv10 | 600 | Cd1F2 | 12.898 | 8 | −32.92196 | −0.013 | 0.0000 |
| VASP | r2scan+rvv10 | 600 | Cd1F2 | 12.898 | 29 | −32.92253 | −0.048 | 0.0000 |
| VASP | r2scan+rvv10 (spin) | 500 | Cd8Bi4O18 | 13.874 | 7 | −528.67373 |  | 0.1068 |
| VASP | r2scan+rvv10 | 600 | Cd8Bi4O18 | 13.716 | 7 | −528.70293 | 0.042 | 0.0163 |
| VASP | r2scan+rvv10 (spin) | 500 | Cd8Bi4O18 | 13.716 | 10 | −528.70824 |  | 0.0151 |
| VASP | r2scan+rvv10 | 500 | Cd8Bi4O18 | 13.716 | 10 | −528.70824 |  | 0.0203 |
| VASP | r2scan+rvv10 | 600 | Cd8Bi4O18 | 13.716 | 19 | −528.70609 | −0.034 | 0.0227 |
| VASP | r2scan+rvv10 (spin) | 500 | Bi2O2F2 | 14.461 | 12 | −144.91643 |  | 0.0458 |
| VASP | r2scan+rvv10 | 600 | Bi2O2F2 | 14.320 | 9 | −144.91091 | −0.011 | 0.0057 |
| VASP | r2scan+rvv10 | 600 | Bi2O2F2 | 14.320 | 32 | −144.91186 | −0.003 | 0.0089 |
| VASP | r2scan+rvv10 (spin) | 500 | Cd4Pb2O8 | 13.456 | 12 | −253.37086 |  | 0.0620 |
| VASP | r2scan+rvv10 | 600 | Cd4Pb2O8 | 13.269 | 12 | −253.37929 | −0.004 | 0.0050 |
| VASP | r2scan+rvv10 | 600 | Cd4Pb2O8 | 13.269 | 38 | −253.39250 | 0.039 | 0.0064 |
| VASP | r2scan+rvv10 | 600 | Cd4Pb2O8 | 13.269 | 32 | −253.39234 | 0.037 | 0.0064 |
| VASP | r2scan+rvv10 | 600 | S1H2 | 650.000 | 1 | −14.82476 | −0.001 | 0.0001 |
| VASP | r2scan+rvv10 | 600 | S1H2 | 650.000 | 1 | −14.82476 | −0.001 | 0.0002 |
| VASP | r2scan+rvv10 | 600 | O1H2 | 650.000 | 1 | −15.06425 | −0.002 | 0.0013 |
| VASP | r2scan+rvv10 | 600 | O1H2 | 650.000 | 1 | −15.06426 | −0.002 | 0.0012 |
| VASP | r2scan+rvv10 (spin) | 500 | Cd1O1 | 13.003 | 16 | −28.12849 |  | 0.0000 |
| VASP | r2scan+rvv10 | 600 | Cd1O1 | 12.897 | 35 | −28.12960 | −0.056 | 0.0000 |
| VASP | r2scan+rvv10 (spin) | 500 | Cd1O1 | 12.897 | 29 | −28.13166 |  | 0.0000 |
| VASP | r2scan+rvv10 | 500 | Cd1O1 | 12.897 | 29 | −28.13166 |  | 0.0000 |
| VASP | r2scan+rvv10 | 600 | Cd1O1 | 12.897 | 145 | −28.12978 | −0.031 | 0.0000 |
| VASP | r2scan+rvv10 (spin) | 500 | Cd2S2 | 25.316 | 10 | −58.29413 |  | 0.0386 |
| VASP | r2scan+rvv10 | 600 | Cd2S2 | 25.047 | 8 | −58.27646 | −0.005 | 0.0022 |
| VASP | r2scan+rvv10 | 600 | Cd2S2 | 25.047 | 24 | −58.30594 | −0.045 | 0.0130 |
| VASP | r2scan+rvv10 (spin) | 500 | Cd2S2O8 | 12.286 | 12 | −120.11052 |  | 0.1039 |
| VASP | r2scan+rvv10 | 600 | Cd2S2O8 | 11.964 | 10 | −120.19040 | 0.014 | 0.0066 |
| VASP | r2scan+rvv10 | 600 | Cd2S2O8 | 11.964 | 36 | −120.19032 | −0.039 | 0.0068 |
| VASP | r2scan+rvv10 (spin) | 500 | Pb4S4O16 | 13.362 | 9 | −384.96886 |  | 0.0626 |
| VASP | r2scan+rvv10 | 600 | Pb4S4O16 | 13.007 | 6 | −385.11654 | 0.078 | 0.0234 |
| VASP | r2scan+rvv10 | 600 | Pb4S4O16 | 13.007 | 20 | −385.11853 | 0.006 | 0.0259 |
| VASP | r2scan+rvv10 (spin) | 500 | Cd4S4 | 25.354 | 10 | −116.57927 |  | 0.0227 |
| VASP | r2scan+rvv10 | 600 | Cd4S4 | 25.036 | 8 | −116.54566 | −0.074 | 0.0018 |
| VASP | r2scan+rvv10 | 600 | Cd4S4 | 25.036 | 16 | −116.60216 | −0.053 | 0.0135 |
| VASP | r2scan+rvv10 (spin) | 500 | Cd8O2F12 | 13.851 | 7 | −253.73582 |  | 0.0205 |
| VASP | r2scan+rvv10 | 600 | Cd8O2F12 | 13.710 | 6 | −253.70065 | −0.002 | 0.0025 |
| VASP | r2scan+rvv10 | 600 | Cd8O2F12 | 13.710 | 15 | −253.70129 | −0.035 | 0.0024 |
| VASP | r2scan+rvv10 (spin) | 500 | Pb4S2O8F4 | 14.538 | 9 | −330.42437 |  | 0.0735 |
| VASP | r2scan+rvv10 | 600 | Pb4S2O8F4 | 14.259 | 7 | −330.48002 | 0.028 | 0.0048 |
| VASP | r2scan+rvv10 | 600 | Pb4S2O8F4 | 14.259 | 31 | −330.48130 | −0.033 | 0.0045 |
